# Phonons of S3 in DFT: LiAgH2O2

Calculated with VASP (r²SCAN+rVV10) and phonopy.

## The displacements

| Run | Atom | Displacement (Å) | Energy above the undisplaced cell (meV) | Restoring force over displacement (eV/Å²) | Electronic steps |
| --- | --- | --- | --- | --- | --- |
| 1 | H 1 | 0.0114 0.0123 0.0109 | 2.09 | 7.991 | 10 |
| 2 | H 1 | −0.0114 0.0123 −0.0109 | 1.77 | 4.284 | 10 |
| 3 | H 1 | −0.0052 0.0000 0.0193 | 9.29 | 42.442 | 10 |
| 4 | H 9 | 0.0114 0.0123 0.0109 | 6.40 | 30.630 | 10 |
| 5 | H 9 | −0.0114 0.0123 −0.0109 | 2.30 | 7.702 | 10 |
| 6 | H 9 | −0.0052 0.0000 0.0193 | 1.40 | 3.779 | 10 |
| 7 | Li 33 | 0.0114 0.0123 0.0109 | 1.33 | 4.963 | 10 |
| 8 | Li 33 | −0.0114 0.0123 −0.0109 | 2.15 | 6.577 | 10 |
| 9 | Li 33 | −0.0052 0.0000 0.0193 | 1.87 | 6.452 | 10 |
| 10 | O 49 | 0.0114 0.0123 0.0109 | 3.93 | 16.113 | 11 |
| 11 | O 49 | −0.0114 0.0123 −0.0109 | 7.81 | 33.549 | 10 |
| 12 | O 49 | −0.0052 0.0000 0.0193 | 2.06 | 7.498 | 10 |
| 13 | O 57 | 0.0114 0.0123 0.0109 | 2.38 | 9.495 | 10 |
| 14 | O 57 | −0.0114 0.0123 −0.0109 | 4.03 | 15.115 | 10 |
| 15 | O 57 | −0.0052 0.0000 0.0193 | 10.81 | 51.719 | 10 |
| 16 | Ag 81 | 0.0114 0.0123 0.0109 | 2.30 | 9.448 | 10 |
| 17 | Ag 81 | −0.0114 0.0123 −0.0109 | 3.23 | 10.990 | 10 |
| 18 | Ag 81 | −0.0052 0.0000 0.0193 | 1.18 | 2.652 | 10 |
| 19 | H 1 | −0.0114 −0.0123 −0.0109 | 2.41 | 7.475 | 10 |
| 20 | H 1 | 0.0114 −0.0123 0.0109 | 1.45 | 4.757 | 10 |
| 21 | H 1 | 0.0052 0.0000 −0.0193 | 10.33 | 48.730 | 10 |
| 22 | H 9 | −0.0114 −0.0123 −0.0109 | 6.71 | 27.900 | 10 |
| 23 | H 9 | 0.0114 −0.0123 0.0109 | 2.29 | 8.186 | 10 |
| 24 | H 9 | 0.0052 0.0000 −0.0193 | 1.61 | 4.219 | 10 |
| 25 | Li 33 | −0.0114 −0.0123 −0.0109 | 1.78 | 3.512 | 10 |
| 26 | Li 33 | 0.0114 −0.0123 0.0109 | 2.12 | 7.029 | 10 |
| 27 | Li 33 | 0.0052 0.0000 −0.0193 | 1.89 | 6.032 | 10 |
| 28 | O 49 | −0.0114 −0.0123 −0.0109 | 3.77 | 15.501 | 10 |
| 29 | O 49 | 0.0114 −0.0123 0.0109 | 7.48 | 35.936 | 11 |
| 30 | O 49 | 0.0052 0.0000 −0.0193 | 2.46 | 8.256 | 10 |
| 31 | O 57 | −0.0114 −0.0123 −0.0109 | 2.88 | 9.803 | 10 |
| 32 | O 57 | 0.0114 −0.0123 0.0109 | 3.30 | 14.569 | 10 |
| 33 | O 57 | 0.0052 0.0000 −0.0193 | 9.99 | 45.401 | 10 |
| 34 | Ag 81 | −0.0114 −0.0123 −0.0109 | 2.87 | 9.448 | 10 |
| 35 | Ag 81 | 0.0114 −0.0123 0.0109 | 2.58 | 11.040 | 10 |
| 36 | Ag 81 | 0.0052 0.0000 −0.0193 | 1.29 | 2.686 | 10 |

## The run that the report quotes

```
DAV:   4    -0.770039809865E+03    0.42384E-02   -0.38085E-02  8832   0.937E-01    0.351E-01
DAV:   5    -0.770039514860E+03    0.29500E-03   -0.32563E-03  8912   0.288E-01    0.798E-02
DAV:   6    -0.770039614735E+03   -0.99875E-04   -0.43808E-04  9408   0.845E-02    0.471E-02
DAV:   7    -0.770039717754E+03   -0.10302E-03   -0.41370E-05  8752   0.440E-02    0.143E-02
DAV:   8    -0.770039701447E+03    0.16306E-04   -0.64693E-06  4824   0.137E-02    0.506E-03
DAV:   9    -0.770039692891E+03    0.85558E-05   -0.39638E-06  4000   0.776E-03    0.219E-03
DAV:  10    -0.770039691287E+03    0.16049E-05   -0.24012E-06  3832   0.102E-02
   1 F= -.77003969E+03 E0= -.77003969E+03  d E =-.462110E-32
```

```
  FREE ENERGIE OF THE ION-ELECTRON SYSTEM (eV)
  ---------------------------------------------------
  free  energy   TOTEN  =      -770.03969129 eV

  energy  without entropy=     -770.03969129  energy(sigma->0) =     -770.03969129
 POSITION                                       TOTAL-FORCE (eV/Angst)
 -----------------------------------------------------------------------------------
     -0.15816      4.01943      4.38757         0.010574     -0.004546      0.006190
     -1.61159      4.01943      9.73499         0.009007     -0.007574      0.002136
     -0.15816     10.05864      4.38757         0.009001     -0.000151      0.007744
     -1.61159     10.05864      9.73499         0.008643     -0.000058      0.007959
      0.56855      5.03939      1.71386        -0.346493     -0.108060      0.903428
     -0.88487      5.03939      7.06128         0.008937      0.001032      0.006041
      0.56855     11.07861      1.71386         0.008691      0.000223      0.007899
     -0.88487     11.07861      7.06128         0.008819      0.000239      0.007609
      0.39526      5.79158      3.56350         0.010770      0.011370      0.003068
     -1.05816      5.79158      8.91093         0.010560      0.013087      0.002518
     -5.22607      5.79158     -1.81985         0.009679      0.012249      0.006534
     -6.67949      5.79158      3.52757         0.009674      0.012299      0.006430
     -1.78488      3.26725     11.58464         0.005883     -0.007608      0.017780
     -0.33145      3.26725      6.23722         0.009970     -0.012293      0.005185
     -1.78488      9.30646     11.58464         0.010087     -0.012106      0.006380
     -0.33145      9.30646      6.23722         0.009667     -0.012135      0.006605
     -2.74869      8.05900      6.30728        -0.008699      0.000016     -0.007958
     -1.29526      8.05900      0.95986        -0.008762     -0.000160     -0.007015
     -2.74869      2.01979      6.30728        -0.008662      0.000230     -0.007883
     -1.29526      2.01979      0.95986        -0.008872      0.000271     -0.007507
     -3.47540      7.03904      8.98099        -0.009767      0.000692     -0.008556
     -2.02198      7.03904      3.63357        -0.008218     -0.000590     -0.008087
     -3.47540      0.99982      8.98099        -0.008939     -0.000482     -0.007648
     -2.02198      0.99982      3.63357        -0.008482      0.000040     -0.008141
     -1.12198      8.81118     -0.88979        -0.009706      0.013502     -0.006372
     -2.57540      8.81118      4.45763        -0.009501      0.011623     -0.006509
     -1.12198      2.77197     -0.88979        -0.009819      0.011604     -0.006209
     -2.57540      2.77197      4.45763        -0.009255      0.012615     -0.006677
     -3.30211      6.28685      7.13134        -0.009841     -0.012040     -0.006899
     -1.84869      6.28685      1.78392        -0.008437     -0.013377     -0.006731
      2.31922      6.28685     12.51470        -0.010071     -0.012222     -0.006923
      3.77264      6.28685      7.16727        -0.009572     -0.011950     -0.006541
     -3.08201      9.95106      8.03264         0.019625      0.006702      0.007689
     -1.62858      9.95106      2.68522         0.020371      0.006397      0.006975
     -3.08201      3.91185      8.03264         0.017654      0.005942      0.005565
     -1.62858      3.91185      2.68522         0.023359      0.007784      0.006926
     -0.55156      0.89224      5.33592         0.005575      0.003112     -0.001713
     -2.00498      0.89224     10.68334         0.004879      0.002518     -0.000919
     -0.55156      6.93145      5.33592         0.006160      0.002693     -0.002998
     -2.00498      6.93145     10.68334         0.002071     -0.012039      0.018081
     -2.35530     11.18619      5.35893        -0.004559     -0.002749      0.001661
     -0.90187     11.18619      0.01151        -0.005500     -0.002977      0.001337
     -2.35530      5.14698      5.35893        -0.004560     -0.002906      0.000489
     -0.90187      5.14698      0.01151        -0.003136     -0.002922      0.012798
      0.17516      2.12737      2.66221        -0.019962     -0.003760     -0.006797
     -1.27827      2.12737      8.00963        -0.020078     -0.009101     -0.008544
      0.17516      8.16658      2.66221        -0.019601     -0.009745     -0.007711
     -1.27827      8.16658      8.00963        -0.020336     -0.004960     -0.008652
     -1.27748      9.74558     -1.11733         0.005662     -0.015588      0.008669
     -2.73090      9.74558      4.23009         0.003840     -0.013952      0.008936
     -1.27748      3.70637     -1.11733         0.009869     -0.012919      0.008974
     -2.73090      3.70637      4.23009         0.003022     -0.014926      0.009469
     -5.07057      6.72598     -1.59231        -0.003979     -0.015609     -0.008820
     -6.52399      6.72598      3.75511        -0.004037     -0.014114     -0.008824
      0.55076      6.72598      3.79104        -0.003298     -0.011445     -0.001621
     -0.90266      6.72598      9.13847        -0.009279     -0.023287      0.000783
     -1.97666      5.14993     11.53786         0.401690      0.134215     -0.963968
     -0.51799      5.14993      6.17114         0.014053     -0.001588      0.005959
     -7.59274      5.14993      6.13521         0.015343     -0.001312      0.002509
     -6.13932      5.14993      0.78778         0.014772     -0.001596      0.002797
     -3.11558      8.16954      7.19742        -0.016077     -0.001652     -0.003078
     -1.66215      8.16954      1.85000        -0.017450     -0.000073     -0.003606
     -3.11558      2.13032      7.19742        -0.015696     -0.000763     -0.002988
     -1.66215      2.13032      1.85000        -0.017632     -0.002438     -0.003665
     -1.62938      2.33285     11.81218        -0.001435      0.010729     -0.015591
     -0.17595      2.33285      6.46476        -0.005735      0.014960     -0.006291
     -1.62938      8.37206     11.81218        -0.003757      0.016082     -0.010892
     -0.17595      8.37206      6.46476        -0.005331      0.014214     -0.007692
      2.16371      5.35245     12.28716         0.006229      0.014757      0.002529
      3.61714      5.35245      6.93974         0.003777      0.014715      0.009230
     -3.45762      5.35245      6.90380         0.004896      0.014646      0.009902
     -2.00419      5.35245      1.55638        -0.005061      0.015072      0.007642
     -0.93544      6.92850     -0.82371        -0.007601     -0.003214     -0.002350
     -2.38887      6.92850      4.52371        -0.016273      0.002116     -0.002092
      4.68589      6.92850      4.55964        -0.014397      0.002185     -0.003024
      3.23246      6.92850      9.90706        -0.015963      0.001074     -0.002575
      0.20873      3.90889      3.49743         0.013466     -0.000581      0.017847
     -1.24470      3.90889      8.84485         0.011102      0.009317      0.016759
      0.20873      9.94811      3.49743         0.016299      0.001654      0.003434
     -1.24470      9.94811      8.84485         0.016467      0.000925      0.003488
      2.29100      3.81139      3.90128         0.016252     -0.001762      0.007177
      0.83758      3.81139      9.24870         0.024108     -0.002232      0.008846
     -3.33033      3.81139     -1.48207         0.019087     -0.002006      0.007890
     -4.78375      3.81139      3.86535         0.020871     -0.001972      0.007852
     -5.19786      8.26704      6.79357        -0.021081      0.002192     -0.007947
     -3.74443      8.26704      1.44614        -0.019641      0.002020     -0.008220
      0.42347      8.26704     12.17692        -0.021034      0.002275     -0.007709
      1.87690      8.26704      6.82950        -0.019628      0.002163     -0.008221
     -3.01772      6.83100     -1.22757        -0.021537     -0.001980     -0.007812
     -4.47114      6.83100      4.11986        -0.019581     -0.002175     -0.007901
      2.60361      6.83100      4.15579        -0.022897     -0.002361     -0.008225
      1.15019      6.83100      9.50321        -0.017498     -0.001903     -0.006604
      0.11086      5.24743     11.92242        -0.005703      0.000181      0.024073
      1.56429      5.24743      6.57499         0.020477      0.002006      0.006835
     -5.51047      5.24743      6.53906         0.019521      0.001923      0.007793
     -4.05704      5.24743      1.19164         0.021974      0.002297      0.008284
 -----------------------------------------------------------------------------------
    total drift:                                0.000266     -0.000589      0.000516
```

## Frequencies at the wave vectors that the supercell holds, in THz

(0.500, 0.000, 0.500): 1.40 1.40 1.85 1.85 2.04 2.04 2.40 2.40 2.86 2.86 3.04 3.04 3.68 3.68 4.40 4.40 5.17 5.17 5.57 5.57 7.28 7.28 7.60 7.60 9.28 9.28 9.42 9.42 10.57 10.57 11.25 11.25 11.94 11.94 13.49 13.49 14.04 14.04 14.27 14.27 14.39 14.39 15.80 15.80 16.10 16.10 16.98 16.98 17.70 17.70 18.61 18.61 25.38 25.38 26.15 26.15 26.57 26.57 27.52 27.52 29.57 29.57 30.60 30.60 104.95 104.95 104.98 104.98 109.81 109.81 109.91 109.91

(0.000, 0.500, 0.500): 1.53 1.53 2.10 2.10 2.19 2.19 2.47 2.47 2.67 2.67 2.84 2.84 2.98 2.98 5.02 5.02 6.09 6.09 6.38 6.38 7.26 7.26 7.77 7.77 8.04 8.04 9.10 9.10 10.56 10.56 11.40 11.40 11.86 11.86 13.04 13.04 13.76 13.76 14.15 14.15 14.45 14.45 14.70 14.70 15.90 15.90 17.21 17.21 18.26 18.26 21.62 21.62 24.26 24.26 25.34 25.34 26.95 26.95 28.23 28.23 28.93 28.93 30.10 30.10 105.05 105.05 105.16 105.16 109.36 109.36 110.21 110.21

(0.500, 0.500, 0.000): 1.57 1.57 1.67 1.67 1.93 1.93 2.39 2.39 2.53 2.53 2.71 2.71 4.61 4.61 4.80 4.80 5.85 5.85 6.50 6.50 6.59 6.59 7.37 7.37 8.13 8.13 9.30 9.30 11.33 11.33 11.81 11.81 12.49 12.49 12.64 12.64 14.03 14.03 14.04 14.04 14.38 14.38 15.09 15.09 16.12 16.12 16.74 16.74 18.24 18.24 19.43 19.43 25.30 25.30 25.94 25.94 27.09 27.09 27.28 27.28 29.54 29.54 30.40 30.40 105.00 105.00 105.16 105.16 109.82 109.82 109.86 109.86

Further known sources of error: the PAW files or their frozen cores; the phonons' missing dipole–dipole term.
